# A search for the easiest sulfiding for F1-1: Li4MgN2O8

Its self-consistent runs, the preliminary ones and those for corrections included. Energies and band edges depend on the cutoff and k-points, and different programs and functionals share no zero
| Program | Functional | Cutoff (eV) | Cell | Å³/atom | k-points | Energy (eV) | Pressure (GPa) | Largest force (eV/Å) |
| --- | --- | --- | --- | --- | --- | --- | --- | --- |
| VASP | r2scan+rvv10 (spin) | 500 | Li2O1 | 7.961 | 16 | −19.90133 |  | 0.0000 |
| VASP | r2scan+rvv10 | 600 | Li2O1 | 7.968 | 10 | −19.90801 | 0.002 | 0.0000 |
| VASP | r2scan+rvv10 | 600 | Li2O1 | 7.968 | 35 | −19.90823 | 0.003 | 0.0000 |
| VASP | r2scan+rvv10 (spin) | 500 | Mg1O1 | 9.263 | 16 | −15.89598 |  | 0.0000 |
| VASP | r2scan+rvv10 | 600 | Mg1O1 | 9.173 | 16 | −15.89379 | 0.041 | 0.0000 |
| VASP | r2scan+rvv10 | 600 | Mg1O1 | 9.173 | 47 | −15.89402 | 0.042 | 0.0000 |
| VASP | r2scan+rvv10 (spin) | 500 | Li2N2O6 | 9.478 | 13 | −71.46909 |  | 0.1418 |
| VASP | r2scan+rvv10 | 600 | Li2N2O6 | 9.217 | 10 | −71.52427 | 0.032 | 0.0061 |
| VASP | r2scan+rvv10 | 600 | Li2N2O6 | 9.217 | 32 | −71.52429 | −0.193 | 0.0062 |
| VASP | r2scan+rvv10 | 600 | S1H2 | 650.000 | 1 | −14.82476 | −0.001 | 0.0001 |
| VASP | r2scan+rvv10 | 600 | S1H2 | 650.000 | 1 | −14.82476 | −0.001 | 0.0002 |
| VASP | r2scan+rvv10 | 600 | O1H2 | 650.000 | 1 | −15.06425 | −0.002 | 0.0013 |
| VASP | r2scan+rvv10 | 600 | O1H2 | 650.000 | 1 | −15.06427 | −0.002 | 0.0012 |
| VASP | r2scan+rvv10 (spin) | 500 | Li8S4O16 | 11.763 | 8 | −213.84761 |  | 0.1291 |
| VASP | r2scan+rvv10 | 600 | Li8S4O16 | 11.440 | 6 | −214.01570 | 0.088 | 0.0213 |
| VASP | r2scan+rvv10 | 600 | Li8S4O16 | 11.440 | 22 | −214.01426 | −0.037 | 0.0200 |
| VASP | r2scan+rvv10 (spin) | 500 | Li16O8 | 7.962 | 12 | −159.20865 |  | 0.0279 |
| VASP | r2scan+rvv10 | 600 | Li16O8 | 7.965 | 8 | −159.26018 | −0.021 | 0.0316 |
| VASP | r2scan+rvv10 | 600 | Li16O8 | 7.965 | 27 | −159.26097 | −0.023 | 0.0314 |
